# Thermodynamic integration for S1: Nb5Ag3Cl28

Its self-consistent runs, the preliminary ones and those for corrections included. Energies and band edges depend on the cutoff and k-points, and different programs and functionals share no zero
| Program | Functional | Cutoff (eV) | Cell | Å³/atom | k-points | Energy (eV) | Pressure (GPa) | Largest force (eV/Å) |
| --- | --- | --- | --- | --- | --- | --- | --- | --- |
| VASP | r2scan+rvv10 | 600 | Ag3Nb5Cl28 | 25.504 | 7 | −397.28234 | 0.015 | 0.0371 |
| VASP | r2scan+rvv10 | 600 | Ag6Nb10Cl56 | 27.874 | 3 | −788.66982 | 0.660 | 2.4894 |
| VASP | r2scan+rvv10 | 600 | Ag6Nb10Cl56 | 27.367 | 3 | −789.37877 | −0.437 | 2.7914 |
| VASP | r2scan+rvv10 | 600 | Ag6Nb10Cl56 | 29.442 | 3 | −785.18347 | 0.245 | 3.1008 |
| VASP | r2scan+rvv10 | 600 | Ag6Nb10Cl56 | 25.678 | 3 | −793.57918 | 0.000 | 0.9459 |
| VASP | r2scan+rvv10 | 600 | Ag6Nb10Cl56 | 32.988 | 3 | −783.28264 | 0.344 | 3.5875 |
| VASP | r2scan+rvv10 | 600 | Ag6Nb10Cl56 | 27.528 | 3 | −789.36091 | 0.355 | 3.7848 |
| VASP | r2scan+rvv10 | 600 | Ag6Nb10Cl56 | 27.568 | 3 | −791.18644 | −0.683 | 1.7301 |
| VASP | r2scan+rvv10 | 600 | Ag6Nb10Cl56 | 26.737 | 3 | −791.84496 | −0.007 | 2.1446 |
| VASP | r2scan+rvv10 | 600 | Ag6Nb10Cl56 | 32.013 | 3 | −785.70470 | −0.168 | 2.8719 |
| VASP | r2scan+rvv10 | 600 | Ag6Nb10Cl56 | 27.074 | 3 | −791.86960 | −0.510 | 1.8615 |
| VASP | r2scan+rvv10 | 600 | Ag6Nb10Cl56 | 26.019 | 3 | −793.38545 | −0.130 | 1.1188 |
| VASP | r2scan+rvv10 | 600 | Ag6Nb10Cl56 | 25.602 | 3 | −792.31662 | 0.181 | 1.4321 |
| VASP | r2scan+rvv10 | 600 | Ag6Nb10Cl56 | 32.258 | 3 | −782.68637 | −0.893 | 3.1860 |
